# A swap for F3-1: KRbTlV3Cl9

Its self-consistent runs, the preliminary ones and those for corrections included. Energies and band edges depend on the cutoff and k-points, and different programs and functionals share no zero. A gap that is reported also takes in k-points off these meshes
| Program | Functional | Cutoff (eV) | Cell | Å³/atom | k-points | Energy (eV) | Band edges on its mesh (eV) | Pressure (GPa) | Largest force (eV/Å) |
| --- | --- | --- | --- | --- | --- | --- | --- | --- | --- |
| Our DFT code | r2scan+rvv10 (spin) | 500 | Rb2K2Tl2V6Cl18 | 24.949 | 8 | −69591.32295 | 5.6225 8.0904 | −0.655 | 0.0303 |
| Our DFT code | r2scan+rvv10 (spin) | 500 | Rb2K2Tl2V6Cl18 | 24.327 | 8 | −69591.49869 | 5.9510 8.3409 | −0.001 | 0.0011 |
| Our DFT code | r2scan+rvv10 (spin) | 500 | Rb2K2Tl2V6Cl18 | 24.327 | 34 | −69591.49887 | 5.9510 8.2871 | −0.001 | 0.0011 |
| Our DFT code | r2scan+rvv10 (spin) | 500 | Rb4Tl4K4V12Cl36 | 24.327 | 4 | −139182.98421 | 5.9311 8.2773 | 0.005 | 0.0224 |
| Our DFT code | r2scan+rvv10 (spin) | 500 | Tl4Rb4K4V12Cl36 | 24.327 | 4 | −139182.98373 | 5.9333 8.2582 | −0.002 | 0.0184 |
| Our DFT code | r2scan+rvv10 (spin) | 500 | Rb4K4Tl4V12Cl36 | 24.327 | 4 | −139182.94814 | 5.9384 8.2886 | 0.015 | 0.0084 |
| Our DFT code | r2scan+rvv10 (spin) | 500 | Rb2K2Tl2V6Cl18 | 24.327 | 19 | −69591.49884 | 5.9417 8.2908 | −0.001 | 0.0011 |
| Our DFT code | r2scan+rvv10 (spin) | 500 | Rb2K2Tl2V6Cl18 | 24.327 | 34 | −69591.49887 | 5.9510 8.2871 |  |  |
| Our DFT code | r2scan+rvv10 (spin) | 500 | Rb2K2Tl2V6Cl18 | 24.327 | 7 | −69591.49914 | 5.9305 8.2907 | −0.002 | 0.0011 |
| Our DFT code | r2scan+rvv10 (spin) | 500 | Rb4Tl4K4V12Cl36 | 24.327 | 10 | −139182.98515 | 5.9424 8.2773 | 0.004 | 0.0224 |
| Our DFT code | r2scan+rvv10 (spin) | 500 | Tl4Rb4K4V12Cl36 | 24.327 | 10 | −139182.98434 | 5.9429 8.2583 | −0.002 | 0.0185 |
| Our DFT code | r2scan+rvv10 (spin) | 500 | Rb4K4Tl4V12Cl36 | 24.327 | 10 | −139182.94749 | 5.9478 8.2887 | 0.016 | 0.0084 |
| Our DFT code | r2scan+rvv10 (spin) | 500 | Rb4K4Tl4V12Cl36 | 24.327 | 4 | −139182.99827 | 5.9305 8.2907 | −0.001 | 0.0031 |
